# The study of a defect in HSE06 for F3-1: Th4Sc2Pd2O13

Its self-consistent runs, the preliminary ones and those for corrections included. Energies and band edges depend on the cutoff and k-points, and different programs and functionals share no zero. A gap that is reported also takes in k-points off these meshes
| Program | Functional | Cutoff (eV) | Cell | Å³/atom | k-points | Energy (eV) | Band edges on its mesh (eV) | Pressure (GPa) | Largest force (eV/Å) |
| --- | --- | --- | --- | --- | --- | --- | --- | --- | --- |
| Our DFT code | r2scan+rvv10 | 500 | Pd2Sc2Th4O13 | 13.325 | 13 | −78636.52968 | 11.8212 14.1625 | −0.327 | 0.0289 |
| Our DFT code | r2scan+rvv10 | 500 | Pd2Sc2Th4O13 | 13.300 | 13 | −78636.53035 | 11.8496 14.1938 | 0.004 | 0.0067 |
| Our DFT code | r2scan+rvv10 | 500 | Pd2Sc2Th4O13 | 13.300 | 48 | −78636.53029 | 11.8522 14.2078 | 0.005 | 0.0067 |
| Our DFT code | r2scan (the frozen core as stored) | 500 | Pd2Sc2Th4O13 | 13.300 | 13 | −78658.52163 | 11.8709 14.2231 | 1.612 | 0.0256 |
| Our DFT code | r2scan (the frozen core as stored) | 500 | Pd2Sc2Th4O13 | 13.300 | 48 | −78658.52157 | 11.8734 14.2369 | 1.612 | 0.0255 |
| Our DFT code | r2scan (the frozen core as stored) | 500 | Pd2Sc2Th4O13 | 13.300 | 48 | −78658.52157 | 11.8734 14.2369 |  |  |
| Our DFT code | hse06 (the frozen core as stored) | 500 | Pd2Sc2Th4O13 | 13.300 | 13 | −78574.09326 | 10.9983 14.8355 |  |  |
| Our DFT code | r2scan (the frozen core as stored) | 500 | Pd2Sc2Th4O13 | 13.300 | 29 | −78658.52154 | 11.8734 14.2231 | 1.612 | 0.0255 |
| VASP | r2scan | 420 | Pd2Sc2Th4O13 | 13.300 | 29 | −510.71359 |  | −0.294 | 0.0772 |
| VASP | r2scan+rvv10 | 420 | Pd2Sc2Th4O13 | 13.300 | 29 | −506.63007 |  | −1.646 | 0.0944 |
| Our DFT code | r2scan | 500 | Pd2Sc2Th4O13 | 13.300 | 13 | −78658.51847 | 11.8705 14.2233 | 1.605 | 0.0227 |
| Our DFT code | r2scan | 500 | Pd2Sc2Th4O13 | 13.300 | 48 | −78658.51842 | 11.8730 14.2372 | 1.605 | 0.0226 |
| Our DFT code | r2scan | 500 | Pd2Sc2Th4O13 | 13.300 | 13 | −78658.51847 | 11.8705 14.2233 |  |  |
| Our DFT code | r2scan | 500 | Pd2Sc2Th4O13 | 13.300 | 25 | −78658.51835 | 11.8730 14.2233 |  |  |

Its other runs
| Program | Run | Functional | Cutoff or basis | Atoms | k-mesh | Charge | Energy (eV) | Levels round the gap (eV) |
| --- | --- | --- | --- | --- | --- | --- | --- | --- |
| VASP | supercell | pbesol | 300 eV | 63 | one point |  | −573.04359 | 5.451 5.460 7.566 7.667 |
| VASP | supercell | pbesol | 300 eV | 62 | one point | +2 | −577.10861 | 5.348 5.455 7.439 7.519 |
| VASP | supercell | pbesol | 300 eV | 62 | one point | +2 | −575.70460 | 5.267 5.352 5.454 6.769 |
| VASP | supercell | pbesol | 300 eV | 62 | one point | +2 | −577.15576 | 5.341 5.401 6.202 7.365 |
| VASP | supercell | pbesol | 300 eV | 62 | one point |  | −564.45928 | 5.811 6.461 7.364 7.593 |
| VASP | supercell | pbesol | 300 eV | 62 | one point |  | −564.45987 | 5.819 6.454 7.372 7.596 |
| VASP | supercell | pbesol | 300 eV | 62 | one point | +1 | −571.02330 | 5.426 6.085 7.360 7.550; 5.413 5.543 6.678 7.378 |
| VASP | supercell | pbesol | 300 eV | 62 | one point | +1 | −571.02331 | 5.419 6.072 7.362 7.556; 5.411 5.528 6.664 7.380 |
| VASP | supercell | pbesol | 300 eV | 62 | one point | +1 | −571.02334 | 5.421 6.079 7.366 7.549; 5.412 5.530 6.672 7.385 |
| VASP | supercell | r2scan+rvv10 | 420 eV | 63 | one point |  | −1519.84824 | 5.048 5.058 7.514 7.620 |
| VASP | supercell | r2scan+rvv10 | 420 eV | 62 | one point | +2 | −1522.87243 | 4.956 5.048 6.144 7.319 |
| VASP | supercell | r2scan+rvv10 | 420 eV | 62 | one point |  | −1510.47124 | 5.574 6.245 7.309 7.566 |
| VASP | supercell | r2scan+rvv10 | 420 eV | 62 | one point | +1 | −1516.97826 | 5.059 5.690 7.316 7.509; 5.065 5.213 6.780 7.341 |
| VASP | supercell | pbesol | 300 eV | 63 | one point |  | −573.04192 | 5.448 5.459 7.564 7.666 |
| VASP | supercell | hse06 | 420 eV | 62 | one point | +2 | −668.40339 | 4.097 4.190 6.519 7.970 |
| VASP | supercell | hse06 | 420 eV | 63 | one point |  | −666.25321 | 4.164 4.180 8.152 8.251 |
| VASP | supercell | hse06 | 420 eV | 62 | one point | +1 | −662.60122 | 4.182 5.097 7.941 8.168; 4.224 4.399 7.404 7.983 |
| VASP | supercell | hse06 | 420 eV | 62 | one point |  | −655.95967 | 4.907 5.914 7.895 8.193 |
